# Inelastic neutron scattering: Ge2Bi3Sb3F32, polymorph S7

The nominal charges in Ge2Bi3Sb3F32 are Ge +4, Bi +3, Sb +5 and F -1.

Inelastic neutron scattering of polymorph S7: peaks of a powder's coherent one-phonon spectrum at 20 K, from the learned potential's phonons, averaged over Q from 2 to 10 1/Å
A peak is a bin, 1.25 meV wide, that stands over three combined standard errors above the dip between it and any higher one. The search starts after the first bin that lies wholly above 0.1 THz, and at most the ten highest are listed.
| Energy (meV) | THz | S (fm² per meV and atom) | Standard error of S over ten batches of directions |
| --- | --- | --- | --- |
| 5.6 | 1.36 | 0.2146 | ±0.0034 |
| 8.2 | 1.97 | 0.1911 | ±0.0045 |
| 11.9 | 2.88 | 0.1739 | ±0.0022 |
| 23.2 | 5.61 | 0.0998 | ±0.0011 |
| 28.2 | 6.82 | 0.0584 | ±0.0007 |
| 30.7 | 7.43 | 0.0431 | ±0.0007 |
| 37.0 | 8.95 | 0.0734 | ±0.0007 |
| 40.8 | 9.86 | 0.0445 | ±0.0006 |
| 47.0 | 11.37 | 0.0167 | ±0.0004 |
| 74.6 | 18.04 | 0.0172 | ±0.0002 |

Limits and warnings
The bars cover the sampling alone. Incoherent scattering, absorption, scattering by several phonons and the modes' widths are left out, as is which Q and E an instrument can reach.
With the force constants interpolated between the supercell's own wave vectors, S7 has imaginary modes down to 0.14i THz, which are left out of any sum that meets them. At q = (−1/16, 1/16, 1/16) in the conventional cell's reciprocal axes, interpolation gives 0.14i THz, and a supercell that holds that wave vector gives 0.20 THz. So that mode is an artefact of the interpolation.
In S7 48% of the rms force at 600 K isn't harmonic, so its values at that temperature and above are rough.
No separate long-range electric term is added to the phonons, so the splitting of longitudinal from transverse optical modes is missing at Γ and rough near it.

Wall time and hardware
The phonons, the pair distributions and the neutron spectra together, in the learned potential, for S7 (40 atoms in the cell): 78 s on one H100 and 20 CPU cores, both shared with up to five other calculations.
